# Powder patterns and thermal motion: Cs6KTlZn6Au4Cl24, polymorph S15

DFT here is VASP in r²SCAN+rVV10.

The nominal charges in Cs6KTlZn6Au4Cl24 are Cs +1, K +1, Tl +1, Zn +2, Au +1 and Cl -1.

Conventional cell of polymorph S15 at 300 K, from DFT's static cell and the learned potential's expansion by zero-point and thermal motion together
| Space group | a (Å) | b | c | α (°) | β | γ |
| --- | --- | --- | --- | --- | --- | --- |
| P1 | 9.662 | 12.124 | 12.896 | 100.8 | 103.1 | 113.2 |

Its highest X-ray peaks from 2θ = 3.1° to 70°, simulated for a wavelength of 1.5406 Å and lines 0.12° wide, each given by the reflection that adds the most at its top, and how far the learned potential's own cell would shift that
| h k l | d (Å) | 2θ (°) | Peak's height (highest = 100) | Shift in 2θ (°) |
| --- | --- | --- | --- | --- |
| 0 1 −1 | 9.521 | 9.28 | 74 | 0.00 |
| 1 2 −1 | 4.047 | 21.95 | 64 | −0.01 |
| 2 −2 1 | 4.014 | 22.13 | 100 | −0.02 |
| 0 0 3 | 3.982 | 22.31 | 57 | 0.04 |
| −2 2 2 | 3.715 | 23.93 | 81 | −0.01 |
| 2 0 2 | 2.992 | 29.84 | 78 | 0.02 |

Mean square displacements in S15 at 300 K, in the learned potential (Å²)
| Cl | K | Zn | Cs | Au | Tl |
| --- | --- | --- | --- | --- | --- |
| 0.0487 | 0.0543 | 0.0312 | 0.0355 | 0.0485 | 0.0487 |

Limits and warnings
Texture, absorption, anomalous scattering and diffuse scattering are left out.
In S15 41% of the rms force at 300 K isn't harmonic, so its values at that temperature and above are rough.
No separate long-range electric term is added to the phonons, so the splitting of longitudinal from transverse optical modes is missing at Γ and rough near it.
